# Self-consistent phonons for S2: ErAs3O9

Its self-consistent runs, the preliminary ones and those for corrections included. Energies and band edges depend on the cutoff and k-points, and different programs and functionals share no zero. A gap that is reported also takes in k-points off these meshes
| Program | Functional | Cutoff (eV) | Cell | Å³/atom | k-points | Energy (eV) | Band edges on its mesh (eV) | Pressure (GPa) | Largest force (eV/Å) |
| --- | --- | --- | --- | --- | --- | --- | --- | --- | --- |
| Our DFT code | pbesol (4f in the core) | 500 | Er2As6O18 | 11.323 | 10 | −55579.88611 | 7.6793 11.1558 | 2.673 | 0.2644 |
| Our DFT code | pbesol (4f in the core) | 500 | Er2As6O18 | 11.474 | 10 | −55579.92584 | 7.4920 10.8163 | −0.004 | 0.0068 |
| Our DFT code | pbesol (4f in the core) | 500 | Er2As6O18 | 11.474 | 27 | −55579.92598 | 7.4920 10.8163 | −0.004 | 0.0068 |
| Our DFT code | pbesol (4f in the core) | 500 | Er2As6O18 | 11.474 | 16 | −55579.92599 | 7.4743 11.0339 | −0.004 | 0.0068 |
| Our DFT code | pbesol (4f in the core) | 500 | Er4As12O36 | 11.703 | 8 | −111153.18065 | 7.8824 10.1916 | 0.680 | 7.5479 |
| Our DFT code | pbesol (4f in the core) | 500 | Er4As12O36 | 11.703 | 8 | −111154.07211 | 7.4983 10.2730 | −0.389 | 5.1279 |
| Our DFT code | pbesol (4f in the core) | 500 | Er4As12O36 | 11.703 | 8 | −111154.06994 | 7.3247 10.0975 | −1.218 | 5.4483 |
| Our DFT code | pbesol (4f in the core) | 500 | Er4As12O36 | 11.703 | 8 | −111153.84787 | 7.4307 10.2219 | −1.230 | 5.7067 |
| Our DFT code | pbesol (4f in the core) | 500 | Er4As12O36 | 11.703 | 8 | −111153.89916 | 7.6961 10.1831 | 0.001 | 5.0521 |
| Our DFT code | pbesol (4f in the core) | 500 | Er4As12O36 | 11.703 | 8 | −111153.54284 | 7.7760 10.2988 | 1.003 | 4.3498 |
| Our DFT code | pbesol (4f in the core) | 500 | Er4As12O36 | 11.703 | 8 | −111153.89200 | 7.5674 10.1982 | −1.070 | 4.3166 |
| Our DFT code | pbesol (4f in the core) | 500 | Er4As12O36 | 11.703 | 8 | −111154.43190 | 7.4974 10.2487 | −2.107 | 6.5674 |
| Our DFT code | pbesol (4f in the core) | 500 | Er4As12O36 | 11.703 | 8 | −111154.80947 | 7.7410 10.2990 | −2.296 | 6.4489 |
| Our DFT code | pbesol (4f in the core) | 500 | Er4As12O36 | 11.703 | 8 | −111154.88630 | 7.4983 10.3684 | −1.062 | 3.4620 |
| Our DFT code | pbesol (4f in the core) | 500 | Er4As12O36 | 11.703 | 8 | −111152.56173 | 7.6418 10.0645 | −1.117 | 4.2193 |
| Our DFT code | pbesol (4f in the core) | 500 | Er4As12O36 | 11.703 | 8 | −111154.04248 | 7.8065 10.2599 | −1.117 | 3.7978 |
| Our DFT code | pbesol (4f in the core) | 500 | Er4As12O36 | 11.703 | 8 | −111153.37464 | 7.8744 10.3456 | −0.840 | 6.9105 |
| Our DFT code | pbesol (4f in the core) | 500 | Er4As12O36 | 11.703 | 8 | −111153.96035 | 7.5024 10.2209 | −2.362 | 3.9268 |
